# Band alignment by G₀W₀ for KTlAgHgSb4O12: K2TlAgHg2Sb6O18

Its self-consistent runs, the preliminary ones and those for corrections included. Energies and band edges depend on the program, functional, cutoff and k-points. A gap that is reported also takes in k-points off these meshes. Identical rows are listed once. VASP's pressures are less well converged than its energies
| Program | Functional | Cutoff (eV) | Cell | Å³/atom | k-points | Energy (eV) | Band edges on its mesh (eV) | Pressure (GPa) | Largest force (eV/Å) |
| --- | --- | --- | --- | --- | --- | --- | --- | --- | --- |
| Our DFT code | r2scan+rvv10 | 500 | K2Tl2Ag2Hg2Sb8O24 | 14.048 | 8 | −134457.99336 | 9.0193 10.8370 | −0.657 | 0.0688 |
| Our DFT code | r2scan+rvv10 | 500 | K2Tl2Ag2Hg2Sb8O24 | 14.048 | 23 | −134457.99311 | 9.0915 10.8370 | −0.657 | 0.0688 |
| Our DFT code | r2scan+rvv10 | 500 | K2Tl2Ag2Hg2Sb8O24 | 14.048 | 8 | −134457.99336 | 9.0193 10.8370 |  |  |
| Our DFT code | r2scan+rvv10 | 500 | O48K4Sb16Tl4Ag4Hg4 | 24.596 | 5 | −268902.25432 | 2.6576 3.2537 | −0.879 | 4.9079 |
| Our DFT code | r2scan+rvv10 | 500 | K2Tl2Ag2Hg2Sb8O24 | 14.048 | 10 | −134457.99338 | 9.0225 10.8370 | −0.657 | 0.0687 |
| Our DFT code | r2scan+rvv10 | 500 | O24K2Sb8Tl2Ag2Hg2 | 35.143 | 5 | −134447.73228 | −0.1318 1.5014 | −0.656 | 1.6596 |
| Our DFT code | r2scan+rvv10 | 500 | O48Sb16Tl4K4Ag4Hg4 | 25.080 | 5 | −268902.12315 |  | −0.914 | 3.7808 |
| Our DFT code | r2scan+rvv10 | 500 | O48Sb16Tl4K4Ag4Hg4 | 25.080 | 34 | −268902.15028 |  | −0.910 | 3.6981 |
| Our DFT code | r2scan+rvv10 | 500 | K2Tl2Ag2Hg2Sb8O24 | 14.048 | 129 | −134457.99311 | 9.0931 10.8371 | −0.657 | 0.0687 |
| Our DFT code | r2scan+rvv10 | 500 | O24Sb8Tl2K2Ag2Hg2 | 36.111 | 5 | −134448.61106 | −0.0161 0.8766 | −0.094 | 1.9135 |
| Our DFT code | r2scan+rvv10 | 500 | O24Sb8Tl2K2Ag2Hg2 | 36.111 | 10 | −134448.61091 | −0.0057 0.8760 | −0.094 | 1.9137 |
| Our DFT code | r2scan+rvv10 | 500 | K2Tl2Ag2Hg2Sb8O24 | 14.048 | 24 | −134457.99311 | 9.0935 10.8371 | −0.657 | 0.0687 |
| Our DFT code | r2scan+rvv10 | 500 | O48Sb16Tl4K4Ag4Hg4 | 25.080 | 5 | −268906.79948 | 2.4954 3.5048 | −0.229 | 0.6064 |
| Our DFT code | r2scan+rvv10 | 500 | O48Sb16Tl4K4Ag4Hg4 | 25.080 | 10 | −268906.79892 | 2.5795 3.5045 | −0.228 | 0.6064 |
| Our DFT code | r2scan+rvv10 | 500 | K2Tl2Ag2Hg2Sb8O24 | 14.048 | 7 | −134457.99302 | 9.0844 10.8371 | −0.657 | 0.0691 |
| VASP | r2scan+rvv10 | 600 | K2Tl2Ag2Hg2Sb8O24 | 14.048 | 8 | −654.48963 |  | −0.059 | 0.0365 |

Further known sources of error: the limited number of empty bands.
